# A search for the full decomposition for S1: Ba5Eu2Se4O16

Its self-consistent runs, the preliminary ones and those for corrections included. Energies and band edges depend on the cutoff and k-points, and different programs and functionals share no zero
| Program | Functional | Cutoff (eV) | Cell | Å³/atom | k-points | Energy (eV) | Pressure (GPa) | Largest force (eV/Å) |
| --- | --- | --- | --- | --- | --- | --- | --- | --- |
| VASP | r2scan+rvv10 (spin) | 500 | Ba2Eu4O8 | 16.607 | 11 | −300.25066 |  | 0.0608 |
| VASP | r2scan+rvv10 (spin) | 600 | Ba2Eu4O8 | 16.447 | 14 | −300.28848 | 0.026 | 0.0097 |
| VASP | r2scan+rvv10 (spin) | 500 | Ba2Eu4O8 | 16.447 | 23 | −300.20024 |  | 0.0220 |
| VASP | r2scan+rvv10 (spin) | 500 | Ba2Eu4O8 | 16.447 | 23 | −300.26245 |  | 0.0111 |
| VASP | r2scan+rvv10 (spin) | 500 | Ba2Eu4O8 | 16.447 | 23 | −300.26188 |  | 0.0174 |
| VASP | r2scan+rvv10 (spin) | 500 | Ba4Eu8O16 | 16.447 | 21 | −600.43251 |  | 0.0296 |
| VASP | r2scan+rvv10 (spin) | 500 | Ba2Eu4O8 | 16.447 | 28 | −300.26247 |  | 0.0108 |
| VASP | r2scan+rvv10 (spin) | 600 | Ba2Eu4O8 | 16.447 | 50 | −300.28732 | 0.038 | 0.0187 |
| VASP | r2scan+rvv10 (spin) | 500 | Ba2Se2O6 | 17.486 | 12 | −138.80840 |  | 0.0664 |
| VASP | r2scan+rvv10 | 600 | Ba2Se2O6 | 17.115 | 11 | −138.82769 | 0.032 | 0.0085 |
| VASP | r2scan+rvv10 | 600 | Ba2Se2O6 | 17.115 | 42 | −138.82789 | 0.005 | 0.0079 |
| VASP | r2scan+rvv10 (spin) | 500 | Eu1Ba5 | 60.412 | 6 | −175.56017 |  | 0.1142 |
| VASP | r2scan+rvv10 (spin) | 600 | Eu1Ba5 | 60.980 | 8 | −175.69813 | −0.001 | 0.0037 |
| VASP | r2scan+rvv10 (spin) | 500 | Eu2Ba10 | 60.980 | 18 | −351.00623 |  | 0.1052 |
| VASP | r2scan+rvv10 (spin) | 500 | Eu1Ba5 | 60.980 | 27 | −175.61240 |  | 0.0291 |
| VASP | r2scan+rvv10 (spin) | 500 | Eu1Ba5 | 60.980 | 21 | −175.60886 |  | 0.0566 |
| VASP | r2scan+rvv10 (spin) | 500 | Eu2Ba10 | 60.980 | 15 | −350.96117 |  | 0.0940 |
| VASP | r2scan+rvv10 (spin) | 500 | Eu2Ba10 | 60.980 | 18 | −351.21652 |  | 0.0519 |
| VASP | r2scan+rvv10 (spin) | 500 | Eu1Ba5 | 60.980 | 28 | −175.61352 |  | 0.0291 |
| VASP | r2scan+rvv10 (spin) | 600 | Eu1Ba5 | 60.980 | 33 | −175.64682 | −0.034 | 0.0414 |
| VASP | r2scan+rvv10 (spin) | 500 | Ba1Se1 | 36.534 | 8 | −46.29501 |  | 0.0000 |
| VASP | r2scan+rvv10 | 600 | Ba1Se1 | 36.180 | 8 | −46.29848 | −0.009 | 0.0000 |
| VASP | r2scan+rvv10 | 600 | Ba1Se1 | 36.180 | 20 | −46.30319 | −0.024 | 0.0000 |
| VASP | r2scan+rvv10 (spin) | 500 | Eu2Ba2 | 53.230 | 9 | −132.35046 |  | 0.2343 |
| VASP | r2scan+rvv10 (spin) | 600 | Eu2Ba2 | 52.768 | 12 | −132.44595 | 0.032 | 0.0157 |
| VASP | r2scan+rvv10 (spin) | 500 | Eu2Ba2 | 52.768 | 24 | −132.21386 |  | 0.3212 |
| VASP | r2scan+rvv10 (spin) | 500 | Eu2Ba2 | 52.768 | 24 | −132.41305 |  | 0.0364 |
| VASP | r2scan+rvv10 (spin) | 500 | Eu4Ba4 | 52.768 | 22 | −264.48632 |  | 0.0505 |
| VASP | r2scan+rvv10 (spin) | 500 | Eu4Ba4 | 52.768 | 15 | −264.82607 |  | 0.0356 |
| VASP | r2scan+rvv10 (spin) | 500 | Eu4Ba4 | 52.768 | 26 | −264.69063 |  | 0.2485 |
| VASP | r2scan+rvv10 (spin) | 600 | Eu4Ba4 | 53.119 | 9 | −264.93657 | 0.022 | 0.0041 |
| VASP | r2scan+rvv10 (spin) | 600 | Eu4Ba4 | 53.119 | 25 | −264.92301 | 0.016 | 0.0126 |
| VASP | r2scan+rvv10 (spin) | 500 | Eu2Ba2 | 53.119 | 18 | −132.38775 |  | 0.0265 |
| VASP | r2scan+rvv10 (spin) | 500 | Eu2Ba2 | 53.119 | 18 | −132.19323 |  | 0.3301 |
| VASP | r2scan+rvv10 (spin) | 500 | Eu4Ba4 | 53.119 | 18 | −264.43377 |  | 0.0799 |
| VASP | r2scan+rvv10 (spin) | 500 | Eu2Ba2 | 53.119 | 24 | −132.39256 |  | 0.0329 |
| VASP | r2scan+rvv10 (spin) | 500 | Eu4Ba4 | 53.119 | 12 | −264.86308 |  | 0.0222 |
| VASP | r2scan+rvv10 (spin) | 500 | Ba1Eu4 | 45.774 | 5 | −182.78033 |  | 0.1537 |
| VASP | r2scan+rvv10 (spin) | 600 | Ba1Eu4 | 44.250 | 8 | −182.88254 | 0.021 | 0.0000 |
| VASP | r2scan+rvv10 (spin) | 500 | Ba1Eu4 | 44.250 | 20 | −182.59856 |  | 0.3451 |
| VASP | r2scan+rvv10 (spin) | 500 | Ba1Eu4 | 44.250 | 20 | −182.78308 |  | 0.0558 |
| VASP | r2scan+rvv10 (spin) | 500 | Ba1Eu4 | 44.250 | 20 | −182.86881 |  | 0.1869 |
| VASP | r2scan+rvv10 (spin) | 500 | Ba1Eu4 | 44.250 | 20 | −182.67200 |  | 0.4433 |
| VASP | r2scan+rvv10 (spin) | 500 | Ba2Eu8 | 44.250 | 26 | −365.27510 |  | 0.1293 |
| VASP | r2scan+rvv10 (spin) | 500 | Ba2Eu8 | 44.250 | 21 | −365.09267 |  | 0.1277 |
| VASP | r2scan+rvv10 (spin) | 500 | Ba2Eu8 | 44.250 | 26 | −364.53689 |  | 0.2205 |
| VASP | r2scan+rvv10 (spin) | 600 | Ba1Eu4 | 44.250 | 28 | −182.93298 | −0.123 | 0.1803 |
| VASP | r2scan+rvv10 (spin) | 600 | Ba1Eu4 | 43.834 | 28 | −182.94587 | −0.010 | 0.0068 |
| VASP | r2scan+rvv10 (spin) | 500 | Eu2Ba1 | 50.963 | 9 | −105.02034 |  | 0.3014 |
| VASP | r2scan+rvv10 (spin) | 600 | Eu2Ba1 | 48.290 | 12 | −105.14027 | 0.010 | 0.0034 |
| VASP | r2scan+rvv10 (spin) | 500 | Eu2Ba1 | 48.290 | 30 | −104.71706 |  | 0.7895 |
| VASP | r2scan+rvv10 (spin) | 500 | Eu2Ba1 | 48.290 | 30 | −105.09392 |  | 0.0146 |
| VASP | r2scan+rvv10 (spin) | 500 | Eu4Ba2 | 48.290 | 27 | −209.30208 |  | 0.5327 |
| VASP | r2scan+rvv10 (spin) | 500 | Eu2Ba1 | 48.290 | 30 | −105.09407 |  | 0.0226 |
| VASP | r2scan+rvv10 (spin) | 500 | Eu4Ba2 | 48.290 | 21 | −210.07750 |  | 0.2430 |
| VASP | r2scan+rvv10 (spin) | 500 | Eu4Ba2 | 48.290 | 31 | −209.81179 |  | 0.5129 |
| VASP | r2scan+rvv10 (spin) | 600 | Eu4Ba2 | 48.073 | 9 | −210.29436 | 0.018 | 0.0032 |
| VASP | r2scan+rvv10 (spin) | 600 | Eu4Ba2 | 48.073 | 30 | −210.29339 | −0.021 | 0.0343 |
| VASP | r2scan+rvv10 (spin) | 500 | Ba3Eu1 | 59.261 | 4 | −120.79591 |  | 0.0000 |
| VASP | r2scan+rvv10 (spin) | 600 | Ba3Eu1 | 58.084 | 4 | −120.82166 | −0.015 | 0.0000 |
| VASP | r2scan+rvv10 (spin) | 500 | Ba6Eu2 | 58.084 | 15 | −241.65119 |  | 0.0000 |
| VASP | r2scan+rvv10 (spin) | 500 | Ba3Eu1 | 58.084 | 11 | −120.72674 |  | 0.0000 |
| VASP | r2scan+rvv10 (spin) | 500 | Ba3Eu1 | 58.084 | 10 | −120.71820 |  | 0.0000 |
| VASP | r2scan+rvv10 (spin) | 500 | Ba6Eu2 | 58.084 | 10 | −241.80630 |  | 0.0133 |
| VASP | r2scan+rvv10 (spin) | 600 | Ba6Eu2 | 56.559 | 5 | −241.82077 | 0.014 | 0.0015 |
| VASP | r2scan+rvv10 (spin) | 600 | Ba6Eu2 | 56.559 | 16 | −241.85665 | −0.008 | 0.0031 |
| VASP | r2scan+rvv10 (spin) | 500 | Ba1Eu3 | 47.875 | 6 | −143.74604 |  | 0.0000 |
| VASP | r2scan+rvv10 (spin) | 600 | Ba1Eu3 | 46.586 | 8 | −143.83712 | −0.004 | 0.0000 |
| VASP | r2scan+rvv10 (spin) | 500 | Ba1Eu3 | 46.586 | 24 | −143.53763 |  | 0.0000 |
| VASP | r2scan+rvv10 (spin) | 500 | Ba1Eu3 | 46.586 | 14 | −143.81951 |  | 0.0000 |
| VASP | r2scan+rvv10 (spin) | 500 | Ba2Eu6 | 46.586 | 13 | −287.49155 |  | 0.0000 |
| VASP | r2scan+rvv10 (spin) | 500 | Ba2Eu6 | 46.586 | 15 | −287.07280 |  | 0.1233 |
| VASP | r2scan+rvv10 (spin) | 500 | Ba2Eu6 | 46.586 | 15 | −287.59490 |  | 0.3466 |
| VASP | r2scan+rvv10 (spin) | 600 | Ba2Eu6 | 46.301 | 9 | −287.81655 | −0.040 | 0.0023 |
| VASP | r2scan+rvv10 (spin) | 600 | Ba2Eu6 | 46.301 | 24 | −287.82547 | −0.056 | 0.0069 |
